# Phonons of CdBiO2F in DFT: Cd5Bi6PbO18F6

Calculated with VASP (r²SCAN+rVV10) and phonopy.

## The displacements

| Run | Atom | Displacement (Å) | Energy above the undisplaced cell (meV) | Restoring force over displacement (eV/Å²) | Electronic steps |
| --- | --- | --- | --- | --- | --- |
| 1 | O 1 | 0.0068 0.0143 0.0122 | 1.11 | 7.000 | 10 |
| 2 | O 1 | 0.0068 −0.0143 0.0122 | 1.62 | 10.251 | 10 |
| 3 | O 1 | 0.0200 0.0000 −0.0000 | 1.78 | 10.099 | 10 |
| 4 | O 17 | 0.0068 0.0143 0.0122 | 2.38 | 12.356 | 10 |
| 5 | O 17 | 0.0068 −0.0143 0.0122 | 1.99 | 9.602 | 10 |
| 6 | O 17 | 0.0200 0.0000 −0.0000 | 1.50 | 7.948 | 10 |
| 7 | F 33 | 0.0068 0.0143 0.0122 | 0.26 | 2.382 | 10 |
| 8 | F 33 | 0.0068 −0.0143 0.0122 | 0.46 | 3.432 | 10 |
| 9 | F 33 | 0.0200 0.0000 −0.0000 | 0.51 | 2.930 | 10 |
| 10 | Cd 49 | 0.0068 0.0143 0.0122 | 0.95 | 6.517 | 10 |
| 11 | Cd 49 | 0.0068 −0.0143 0.0122 | 2.29 | 11.890 | 10 |
| 12 | Cd 49 | 0.0200 0.0000 −0.0000 | 1.57 | 9.654 | 10 |
| 13 | Bi 65 | 0.0068 0.0143 0.0122 | 3.29 | 18.199 | 10 |
| 14 | Bi 65 | 0.0068 −0.0143 0.0122 | 2.36 | 13.077 | 10 |
| 15 | Bi 65 | 0.0200 0.0000 −0.0000 | 2.12 | 12.066 | 10 |
| 16 | O 1 | −0.0068 −0.0143 −0.0122 | 1.32 | 6.794 | 10 |
| 17 | O 1 | −0.0068 0.0143 −0.0122 | 2.28 | 10.865 | 10 |
| 18 | O 1 | −0.0200 0.0000 0.0000 | 1.92 | 10.032 | 10 |
| 19 | O 17 | −0.0068 −0.0143 −0.0122 | 2.24 | 12.411 | 10 |
| 20 | O 17 | −0.0068 0.0143 −0.0122 | 1.49 | 9.417 | 10 |
| 21 | O 17 | −0.0200 0.0000 0.0000 | 1.39 | 8.096 | 10 |
| 22 | F 33 | −0.0068 −0.0143 −0.0122 | 0.36 | 2.371 | 10 |
| 23 | F 33 | −0.0068 0.0143 −0.0122 | 0.60 | 3.537 | 10 |
| 24 | F 33 | −0.0200 0.0000 0.0000 | 0.36 | 3.055 | 10 |
| 25 | Cd 49 | −0.0068 −0.0143 −0.0122 | 1.34 | 6.491 | 10 |
| 26 | Cd 49 | −0.0068 0.0143 −0.0122 | 2.15 | 11.936 | 10 |
| 27 | Cd 49 | −0.0200 0.0000 0.0000 | 1.99 | 9.708 | 10 |
| 28 | Bi 65 | −0.0068 −0.0143 −0.0122 | 3.50 | 17.342 | 10 |
| 29 | Bi 65 | −0.0068 0.0143 −0.0122 | 2.46 | 12.696 | 10 |
| 30 | Bi 65 | −0.0200 0.0000 0.0000 | 2.35 | 11.863 | 10 |

## The run that the report quotes

```
DAV:   4    -0.160925464698E+04   -0.16289E-02   -0.27844E-02 11560   0.789E-01    0.514E-01
DAV:   5    -0.160925453687E+04    0.11012E-03   -0.11624E-02 11944   0.562E-01    0.205E-01
DAV:   6    -0.160925449770E+04    0.39168E-04   -0.17577E-03 11296   0.223E-01    0.791E-02
DAV:   7    -0.160925450721E+04   -0.95065E-05   -0.10209E-03 12760   0.147E-01    0.501E-02
DAV:   8    -0.160925449787E+04    0.93419E-05   -0.16884E-04 10328   0.650E-02    0.264E-02
DAV:   9    -0.160925449834E+04   -0.47567E-06   -0.79562E-05  8984   0.397E-02    0.690E-03
DAV:  10    -0.160925449956E+04   -0.12233E-05   -0.14426E-05  6760   0.219E-02
   1 F= -.16092545E+04 E0= -.16092545E+04  d E =-.171096-140
```

```
  FREE ENERGIE OF THE ION-ELECTRON SYSTEM (eV)
  ---------------------------------------------------
  free  energy   TOTEN  =     -1609.25449956 eV

  energy  without entropy=    -1609.25449956  energy(sigma->0) =    -1609.25449956
 POSITION                                       TOTAL-FORCE (eV/Angst)
 -----------------------------------------------------------------------------------
     15.27613     -4.19272      9.64607         0.007960     -0.011751      0.010745
      9.64371     -4.19272      9.65701         0.000027     -0.009828      0.010898
      9.64371      3.62950      9.65701         0.007362      0.001236      0.012712
     15.27613      3.62950      9.64607         0.001348     -0.006979      0.016656
      8.02290     -0.28161      7.01235        -0.004581     -0.009473     -0.015320
     13.65533     -0.28161      7.00140        -0.002849     -0.005282     -0.016417
      9.96814     -0.28161      0.32709        -0.013721     -0.005441     -0.012767
      4.33572     -0.28161      0.33804        -0.008631      0.026796      0.010807
      3.36310      4.19272      3.68066        -0.000882      0.002573     -0.015872
      8.99552      4.19272      3.66972        -0.004678     -0.006684     -0.026475
      8.99552     -3.62950      3.66972        -0.005699      0.003706     -0.015572
      3.36310     -3.62950      3.68066         0.000568      0.011263     -0.015946
     10.61633      0.28161      6.31439         0.004078      0.002804      0.013466
      4.98390      0.28161      6.32533         0.003865      0.006144      0.012742
      8.67109      0.28161     12.99964         0.006187      0.007103      0.016104
     14.30351      0.28161     12.98870         0.077872      0.145184      0.049073
     15.28594     -1.88776     11.37085         0.022723      0.021810     -0.016788
      9.65351     -1.88776     11.38180        -0.011266      0.009016     -0.010469
      5.96633     -1.88776      4.70749        -0.003092      0.004769     -0.015582
     11.59875     -1.88776      4.69654        -0.003251      0.004229     -0.013092
     13.64552      2.02335      5.27662         0.005740      0.004045      0.010477
      8.01310      2.02335      5.28756         0.001562     -0.001106      0.012143
      8.01310     -5.79887      5.28756         0.005996      0.002649      0.019763
     13.64552     -5.79887      5.27662        -0.001590      0.002745      0.010164
      3.35329      1.88776      1.95588         0.011734     -0.009412      0.000088
      8.98572      1.88776      1.94494        -0.001272     -0.015227     -0.000029
     12.67290      1.88776      8.61925         0.006523     -0.002024      0.016380
      7.04048      1.88776      8.63019         0.002907     -0.006201      0.015607
      4.99371     -2.02335      8.05011         0.001870     -0.004719     -0.018158
     10.62613     -2.02335      8.03917        -0.005347     -0.006256     -0.014411
     10.62613      5.79887      8.03917         0.053857      0.013340      0.082224
      4.99371      5.79887      8.05011        -0.002794     -0.002892     -0.008682
      6.87222     -0.48439     10.52237        -0.002406      0.001056      0.008196
     12.50464     -0.48439     10.51143        -0.009551      0.013463     -0.002499
      8.81745     -0.48439      3.83712        -0.005834     -0.002379      0.002840
      3.18503     -0.48439      3.84806        -0.002212     -0.001923      0.003141
     10.79439      3.42672      6.14699         0.011385     -0.012108      0.000258
      5.16197      3.42672      6.15793         0.000209     -0.001660     -0.007473
      5.16197     -4.39550      6.15793         0.004141     -0.001446     -0.008447
     10.79439     -4.39550      6.14699         0.001512     -0.005395     -0.007690
     11.76701      0.48439      2.80436         0.005720     -0.001099     -0.009487
      6.13459      0.48439      2.81531         0.005237     -0.002458     -0.015918
      9.82178      0.48439      9.48962         0.002649      0.002079     -0.005292
     15.45420      0.48439      9.47867         0.003751      0.004648     -0.005254
      7.84484     -3.42672      7.17974        -0.002626     -0.003156      0.005526
     13.47726     -3.42672      7.16880        -0.003673     -0.001390      0.002348
     13.47726      4.39550      7.16880        -0.004319      0.002270      0.011968
      7.84484      4.39550      7.17974        -0.011498     -0.001871      0.017046
     12.75993      4.05147      4.98157        -0.002442      0.015684     -0.001650
      7.12750      4.05147      4.99251         0.033808      0.021714      0.006808
      7.12750     -3.77075      4.99251         0.009763      0.011300      0.000595
     12.75993     -3.77075      4.98157         0.011380      0.011458      0.000322
     12.48435      0.14036      4.99159        -0.011091      0.011137      0.002593
      6.85192      0.14036      5.00254        -0.007281      0.012363      0.006013
     10.53911      0.14036     11.67685        -0.007239     -0.001593     -0.010997
     16.17154      0.14036     11.66590         0.012187      0.000946     -0.022157
      5.87930     -4.05147      8.34516        -0.015199     -0.004991      0.004314
     11.51173     -4.05147      8.33422        -0.005870     -0.004001      0.009746
     11.51173      3.77075      8.33422        -0.009866     -0.021714     -0.008110
      5.87930      3.77075      8.34516        -0.005416     -0.009350     -0.005156
      6.15488     -0.14036      8.33514         0.009318     -0.010682     -0.000313
     11.78731     -0.14036      8.32420         0.011416     -0.012227      0.005466
      8.10012     -0.14036      1.64989         0.045628      0.009262      0.036546
      2.46769     -0.14036      1.66083         0.001865     -0.009345      0.003481
      9.71652      6.19067      6.11343        -0.143626     -0.250953     -0.209189
      4.07734      6.17635      6.11215         0.010779     -0.003338     -0.001001
      4.07734     -1.64586      6.11215         0.004510      0.003755      0.014361
      9.70977     -1.64586      6.10121         0.006787      0.007408      0.011185
      4.26966      2.26524      3.89384        -0.005253      0.010565      0.001787
      9.90208      2.26524      3.88290        -0.006737      0.026061      0.005759
     13.58927      2.26524     10.55721        -0.006239      0.004630     -0.019872
      7.95685      2.26524     10.56815        -0.006779     -0.000287     -0.010025
      8.92946     -6.17635      7.22552        -0.042650      0.050629      0.015625
     14.56189     -6.17635      7.21458        -0.005128      0.002398     -0.000868
     14.56189      1.64586      7.21458        -0.006112     -0.004454     -0.008248
      8.92946      1.64586      7.22552        -0.004033      0.006374     -0.012625
     14.36957     -2.26524      9.43290        -0.012350     -0.000732      0.049732
      8.73715     -2.26524      9.44384         0.007556     -0.001770      0.008789
      5.04996     -2.26524      2.76953        -0.016016     -0.022184      0.026765
     10.68238     -2.26524      2.75859         0.009322     -0.002829      0.006594
 -----------------------------------------------------------------------------------
    total drift:                               -0.000219      0.000459      0.000227
```

## Frequencies at the wave vectors that the supercell holds, in THz

(0.000, 0.500, 0.500): 1.36 1.36 1.77 1.77 2.14 2.14 2.43 2.43 2.60 2.60 3.08 3.08 3.17 3.17 3.23 3.23 3.85 3.85 3.86 3.86 4.45 4.45 4.46 4.46 5.20 5.20 5.34 5.34 5.46 5.46 6.19 6.19 6.72 6.72 7.54 7.54 7.99 7.99 8.49 8.49 9.17 9.17 9.81 9.81 10.86 10.86 12.32 12.32 12.64 12.64 12.85 12.85 14.36 14.36 14.53 14.53 16.09 16.09 16.32 16.32

(0.500, 0.000, 0.500): 1.42 1.42 1.51 1.51 1.93 1.93 2.28 2.28 2.54 2.54 2.75 2.75 2.97 2.97 3.31 3.31 3.89 3.89 4.05 4.05 4.36 4.36 4.81 4.81 5.14 5.14 5.48 5.48 5.94 5.94 6.24 6.24 6.52 6.52 7.37 7.37 8.11 8.11 9.00 9.00 9.41 9.41 9.72 9.72 11.52 11.52 11.94 11.94 12.38 12.38 12.95 12.95 14.21 14.21 14.90 14.90 15.66 15.66 16.02 16.02

(0.500, 0.500, 0.000): 1.53 1.53 1.83 1.83 2.00 2.00 2.33 2.33 2.45 2.45 2.89 2.89 3.21 3.21 3.43 3.43 3.72 3.72 3.98 3.98 4.04 4.04 4.29 4.29 5.24 5.24 5.87 5.87 5.94 5.94 6.35 6.35 6.94 6.94 6.97 6.97 7.26 7.26 8.58 8.58 9.07 9.07 9.91 9.91 11.36 11.36 12.21 12.21 13.00 13.00 13.33 13.33 14.41 14.41 14.78 14.78 15.20 15.20 15.82 15.82

Further known sources of error: the phonons' missing dipole–dipole term.
